# A search for the first reaction for S2: HfMo3F22

Its self-consistent runs, the preliminary ones and those for corrections included. Energies and band edges depend on the cutoff and k-points, and different programs and functionals share no zero
| Program | Functional | Cutoff (eV) | Cell | Å³/atom | k-points | Energy (eV) | Pressure (GPa) | Largest force (eV/Å) |
| --- | --- | --- | --- | --- | --- | --- | --- | --- |
| VASP | r2scan+rvv10 (spin) | 500 | Hf4F16 | 11.810 | 11 | −317.80547 |  | 0.0531 |
| VASP | r2scan+rvv10 | 600 | Hf4F16 | 11.557 | 6 | −317.78259 | 0.008 | 0.0222 |
| VASP | r2scan+rvv10 | 600 | Hf4F16 | 11.557 | 32 | −317.78367 | 0.045 | 0.0213 |
| VASP | r2scan+rvv10 (spin) | 500 | Mo4F24 | 13.980 | 8 | −249.80265 |  | 0.0553 |
| VASP | r2scan+rvv10 | 600 | Mo4F24 | 13.336 | 6 | −249.78988 | −0.036 | 0.0077 |
| VASP | r2scan+rvv10 | 600 | Mo4F24 | 13.336 | 16 | −249.79214 | 0.004 | 0.0087 |
| VASP | r2scan+rvv10 (spin) | 500 | Hf6F24 | 12.062 | 8 | −476.41559 |  | 0.1046 |
| VASP | r2scan+rvv10 | 600 | Hf6F24 | 11.857 | 6 | −476.40001 | 0.163 | 0.0254 |
| VASP | r2scan+rvv10 | 600 | Hf6F24 | 11.857 | 21 | −476.40094 | 0.191 | 0.0243 |
| VASP | r2scan+rvv10 (spin) | 500 | F2H2 | 8.729 | 34 | −19.13009 |  | 0.0816 |
| VASP | r2scan+rvv10 | 600 | F2H2 | 8.233 | 24 | −19.13858 | 0.002 | 0.0064 |
| VASP | r2scan+rvv10 | 600 | F2H2 | 8.233 | 111 | −19.13857 | −0.187 | 0.0071 |
| VASP | r2scan+rvv10 (spin) | 500 | Mo4F20 | 14.004 | 9 | −227.43891 |  | 0.3297 |
| VASP | r2scan+rvv10 (spin) | 600 | Mo4F20 | 13.339 | 9 | −227.47987 | −0.032 | 0.0236 |
| VASP | r2scan+rvv10 (spin) | 600 | Mo4F20 | 13.339 | 34 | −227.47938 | −0.066 | 0.0237 |
| VASP | r2scan+rvv10 | 500 | Mo4F20 | 13.339 | 14 | −226.17392 |  | 0.6518 |
| VASP | r2scan+rvv10 (spin) | 500 | Mo4F20 | 13.339 | 14 | −227.50688 |  | 0.0249 |
| VASP | r2scan+rvv10 (spin) | 500 | Mo4F20 | 13.339 | 14 | −227.61737 |  | 0.2260 |
| VASP | r2scan+rvv10 (spin) | 500 | Mo4F20 | 13.339 | 19 | −227.55205 |  | 0.1334 |
| VASP | r2scan+rvv10 (spin) | 600 | Mo4F20 | 13.339 | 24 | −227.58990 | −0.290 | 0.2323 |
| VASP | r2scan+rvv10 (spin) | 500 | Hf8F32 | 11.915 | 6 | −635.57654 |  | 0.0982 |
| VASP | r2scan+rvv10 | 600 | Hf8F32 | 11.664 | 4 | −635.54712 | 0.129 | 0.0127 |
| VASP | r2scan+rvv10 | 600 | Hf8F32 | 11.664 | 12 | −635.54594 | 0.142 | 0.0129 |
| VASP | r2scan+rvv10 | 600 | F1H1 | 975.000 | 1 | −9.02222 | 0.001 | 0.0004 |
